# Inelastic neutron scattering: Y2Si3Se3F30, polymorph S73

The nominal charges in Y2Si3Se3F30 are Y +3, Si +4, Se +4 and F -1.

Inelastic neutron scattering of polymorph S73: peaks of a powder's coherent one-phonon spectrum at 20 K, from the learned potential's phonons, averaged over Q from 2 to 10 1/Å
A peak is a bin, 1.30 meV wide, that stands over three combined standard errors above the dip between it and any higher one. The search starts after the first bin that lies wholly above 0.1 THz, and at most the ten highest are listed.
| Energy (meV) | THz | S (fm² per meV and atom) | Standard error of S over ten batches of directions |
| --- | --- | --- | --- |
| 4.6 | 1.10 | 0.3247 | ±0.0044 |
| 8.5 | 2.05 | 0.2071 | ±0.0029 |
| 22.8 | 5.51 | 0.0555 | ±0.0008 |
| 29.3 | 7.08 | 0.0400 | ±0.0007 |
| 34.5 | 8.34 | 0.0529 | ±0.0011 |
| 37.1 | 8.97 | 0.0373 | ±0.0005 |
| 43.6 | 10.55 | 0.0419 | ±0.0005 |
| 51.4 | 12.44 | 0.0492 | ±0.0006 |
| 55.3 | 13.38 | 0.0234 | ±0.0005 |
| 60.5 | 14.64 | 0.0245 | ±0.0005 |

Limits and warnings
The bars cover the sampling alone. Incoherent scattering, absorption, scattering by several phonons and the modes' widths are left out, as is which Q and E an instrument can reach.
With the force constants interpolated between the supercell's own wave vectors, S73 has imaginary modes down to 0.40i THz, which are left out of any sum that meets them. At q = (0, 0, 1/2) in the conventional cell's reciprocal axes, interpolation gives 0.40i THz, and a supercell that holds that wave vector gives 0.41 THz. So that mode is an artefact of the interpolation. False softness tends to overstate the atoms' thermal motion, and makes other values that hang on the lowest modes less sure.
In S73 44% of the rms force at 300 K isn't harmonic, so its values at that temperature and above are rough.
No separate long-range electric term is added to the phonons, so the splitting of longitudinal from transverse optical modes is missing at Γ and rough near it.

Wall time and hardware
The phonons, the pair distributions and the neutron spectra together, in the learned potential, for S73 (38 atoms in the cell): 64 s on one H100 and 20 CPU cores, both shared with up to five other calculations.
